# Ordering by a cluster expansion and Monte Carlo: Zn5SbSe4SCl3

DFT here is VASP in r²SCAN+rVV10.

## The cells

The lattice of Zn5SbSe4SCl3 (F1), in its primitive cell (Å, degrees and fractional coordinates), with the shared sites' fillings S 0.2, Se 0.8
Pm; a 3.923, b 3.898, c 21.613, α 90.0, β 94.6, γ 90.0
Zn 0.681 0.500 0.640
Zn 0.584 0.500 0.376
Zn 0.239 0.000 0.771
Sb 0.747 0.000 0.213
Zn 0.835 0.500 0.990
Zn 0.120 0.000 0.509
S/Se 0.366 0.500 0.166
Cl 0.765 0.000 0.829
S/Se 0.436 0.000 0.314
S/Se 0.210 0.500 0.706
Cl 0.310 0.500 0.934
S/Se 0.650 0.000 0.575
S/Se 0.104 0.500 0.443
Cl 0.862 0.000 0.048

The last line of VASP's OSZICAR on the fine mesh, in eV for the primitive cell
O1, 42 atoms: 1 F= -.48634023E+03 E0= -.48634023E+03  d E =-.684740E-21
O2, 42 atoms: 1 F= -.48633170E+03 E0= -.48633170E+03  d E =-.239615E-18
O3, 28 atoms: 1 F= -.32421019E+03 E0= -.32421019E+03  d E =-.648391E-25
F1-1, 14 atoms: 1 F= -.16210399E+03 E0= -.16210399E+03  d E =-.170616E-13
O5, 28 atoms: 1 F= -.32418702E+03 E0= -.32418702E+03  d E =-.313083E-17
O6, 28 atoms: 1 F= -.32418676E+03 E0= -.32418676E+03  d E =-.507655E-21
F1-54, 56 atoms: 1 F= -.64837205E+03 E0= -.64837205E+03  d E =-.399132E-11
O8, 28 atoms: 1 F= -.32418236E+03 E0= -.32418236E+03  d E =-.342183E-22
O9, 28 atoms: 1 F= -.32417391E+03 E0= -.32417391E+03  d E =-.414153E-19
O10, 28 atoms: 1 F= -.32416556E+03 E0= -.32416556E+03  d E =-.856516E-11
F1-SQS, 56 atoms: 1 F= -.64831951E+03 E0= -.64831951E+03  d E =-.146203E-15
O12, 14 atoms: 1 F= -.16207904E+03 E0= -.16207904E+03  d E =-.752063E-22
O13, 28 atoms: 1 F= -.32415449E+03 E0= -.32415449E+03  d E =-.438248E-22
F1-160, 56 atoms: 1 F= -.64828276E+03 E0= -.64828276E+03  d E =-.383887E-32
O15, 14 atoms: 1 F= -.16206998E+03 E0= -.16206998E+03  d E =-.680907E-19
F1-215, 56 atoms: 1 F= -.64822514E+03 E0= -.64822514E+03  d E =-.260731E-32
O17, 28 atoms: 1 F= -.32409749E+03 E0= -.32409749E+03  d E =-.594536E-18
O18, 28 atoms: 1 F= -.32409669E+03 E0= -.32409669E+03  d E =-.441429E-25
O19, 14 atoms: 1 F= -.16200727E+03 E0= -.16200727E+03  d E =-.866952E-19
O20, 28 atoms: 1 F= -.32395911E+03 E0= -.32395911E+03  d E =-.445827E-18
O21, 14 atoms: 1 F= -.16183092E+03 E0= -.16183092E+03  d E =-.222666E-31

Orderings in DFT, in meV per atom from the lowest. Those without an earlier name are named O with their rank
| Ordering | Atoms | Space group | Volume (Å³/atom) | Gap in r²SCAN+rVV10 (eV) | DFT | Predicted with it left out |
| --- | --- | --- | --- | --- | --- | --- |
| O1 | 42 | P1 | 23.46 | 1.602 | 0.00 | 0.21 |
| O2 | 42 | P1 | 23.45 | 1.602 | 0.20 | 0.48 |
| O3 | 28 | P1 | 23.41 | 1.671 | 0.59 | 0.52 |
| F1-1 | 14 | Pm | 23.44 | 1.528 | 0.67 | 0.53 |
| O5 | 28 | Pm | 23.42 | 1.543 | 1.42 | 1.28 |
| O6 | 28 | Pm | 23.40 | 1.540 | 1.43 | 1.33 |
| F1-54 | 56 | P1 | 23.53 | 1.571 | 1.46 | 1.73 |
| O8 | 28 | P1 | 23.41 | 1.663 | 1.59 | 1.42 |
| O9 | 28 | P1 | 23.47 | 1.520 | 1.89 | 1.15 |
| O10 | 28 | P1 | 23.43 | 1.540 | 2.19 | 1.79 |
| F1-SQS | 56 | P1 | 23.49 | 1.569 | 2.40 | 2.92 |
| O12 | 14 | Pm | 23.42 | 1.529 | 2.46 | 2.56 |
| O13 | 28 | Pm | 23.50 | 1.524 | 2.58 | 2.34 |
| F1-160 | 56 | P1 | 23.39 | 1.564 | 3.05 | 3.03 |
| O15 | 14 | Pm | 23.42 | 1.535 | 3.10 | 2.83 |
| F1-215 | 56 | P1 | 23.59 | 1.571 | 4.08 | 4.27 |
| O17 | 28 | P1 | 23.47 | 1.550 | 4.62 | 3.89 |
| O18 | 28 | P1 | 23.48 | 1.613 | 4.65 | 4.74 |
| O19 | 14 | Pm | 23.53 | 1.544 | 7.58 | 8.24 |
| O20 | 28 | P1 | 23.49 | 1.500 | 9.56 | 9.82 |
| O21 | 14 | Pm | 23.55 | 1.371 | 20.18 | 19.55 |

## The lowest new orderings as DFT relaxed them

O3: a 5.537, b 5.535, c 21.495, α 85.9, β 85.9, γ 89.6
Zn 0.242 0.741 0.357
Zn 0.142 0.641 0.620
Zn 0.760 0.773 0.230
Sb 0.230 0.229 0.787
Zn 0.323 0.828 0.013
Zn 0.706 0.686 0.491
Se 0.146 0.646 0.837
Cl 0.532 0.533 0.172
Se 0.439 0.442 0.684
S 0.499 1.000 0.292
Cl 0.559 0.062 0.068
Se 0.464 0.464 0.424
Se 0.423 0.922 0.555
Cl 0.088 0.092 0.955
Zn 0.723 0.222 0.357
Zn 0.657 0.156 0.620
Zn 0.273 0.261 0.230
Sb 0.729 0.730 0.787
Zn 0.823 0.328 0.013
Zn 0.187 0.204 0.491
Se 0.647 0.147 0.837
Cl 0.032 0.033 0.172
Se 0.943 0.938 0.684
Se 0.999 0.499 0.293
Cl 0.059 0.562 0.068
Se 0.964 0.964 0.424
S 0.922 0.421 0.555
Cl 0.588 0.592 0.955
Energy 0.59 meV per atom.

O5: a 3.900, b 7.849, c 21.532, α 95.7, β 90.0, γ 90.0
Zn 0.500 0.512 0.360
Zn 0.500 0.603 0.622
Zn 0.000 0.238 0.234
Sb 0.000 0.770 0.789
Zn 0.502 0.425 0.015
Zn 0.000 0.311 0.486
Se 0.500 0.601 0.839
Cl 0.001 0.463 0.172
Se 1.000 0.561 0.686
S 0.500 0.255 0.294
Cl 0.501 0.190 0.069
S 0.000 0.532 0.421
Se 0.500 0.331 0.553
Cl 0.002 0.909 0.957
Zn 0.500 0.026 0.355
Zn 0.500 0.099 0.620
Zn 0.000 0.731 0.228
Sb 0.000 0.270 0.787
Zn 0.502 0.925 0.014
Zn 0.000 0.793 0.484
Se 0.500 0.102 0.838
Cl 0.001 0.974 0.174
Se 0.000 0.058 0.684
Se 0.500 0.748 0.294
Cl 0.501 0.691 0.070
Se 0.000 0.038 0.421
Se 0.500 0.824 0.552
Cl 0.002 0.411 0.957
Energy 1.42 meV per atom.

O6: a 3.901, b 7.846, c 21.482, α 85.3, β 90.0, γ 90.0
Zn 0.501 0.153 0.640
Zn 0.501 0.211 0.378
Zn 0.002 0.380 0.772
Sb 0.001 0.122 0.211
Zn 0.500 0.082 0.985
Zn 0.001 0.431 0.516
Se 0.501 0.315 0.161
Cl 0.001 0.114 0.829
Se 0.001 0.284 0.314
Se 0.501 0.393 0.707
Cl 0.500 0.346 0.930
S 0.001 0.172 0.579
Se 0.501 0.446 0.448
Cl 1.000 0.070 0.043
Zn 0.501 0.668 0.645
Zn 0.501 0.708 0.380
Zn 0.000 0.886 0.766
Sb 0.001 0.622 0.212
Zn 0.500 0.582 0.986
Zn 0.001 0.949 0.514
Se 0.501 0.816 0.162
Cl 0.000 0.625 0.826
Se 0.001 0.781 0.316
S 0.500 0.900 0.706
Cl 0.500 0.844 0.931
Se 0.001 0.678 0.579
Se 0.501 0.952 0.447
Cl 1.000 0.567 0.044
Energy 1.43 meV per atom.

O8: a 5.537, b 5.535, c 21.498, α 86.0, β 85.9, γ 89.7
Zn 0.237 0.720 0.363
Zn 0.156 0.661 0.620
Zn 0.769 0.769 0.229
Sb 0.229 0.231 0.786
Zn 0.324 0.828 0.011
Zn 0.681 0.695 0.491
Se 0.148 0.649 0.836
Cl 0.532 0.532 0.172
Se 0.442 0.439 0.683
Se 0.499 0.998 0.296
Cl 0.560 0.061 0.067
S 0.463 0.462 0.426
S 0.422 0.923 0.554
Cl 0.089 0.092 0.954
Zn 0.724 0.239 0.363
Zn 0.642 0.141 0.619
Zn 0.266 0.263 0.229
Sb 0.730 0.729 0.787
Zn 0.824 0.327 0.012
Zn 0.210 0.196 0.490
Se 0.646 0.148 0.836
Cl 0.033 0.033 0.170
Se 0.938 0.944 0.684
Se 0.999 0.498 0.295
Cl 0.060 0.562 0.067
Se 0.963 0.963 0.426
Se 0.923 0.423 0.555
Cl 0.589 0.592 0.954
Energy 1.59 meV per atom.

O9: a 3.959, b 7.838, c 21.251, α 90.0, β 94.8, γ 90.0
Zn 0.677 0.259 0.641
Zn 0.584 0.253 0.380
Zn 0.238 0.990 0.767
Sb 0.752 0.001 0.211
Zn 0.836 0.249 0.984
Zn 0.117 0.999 0.512
Se 0.366 0.250 0.162
Cl 0.764 0.990 0.826
Se 0.436 0.002 0.316
Se 0.208 0.254 0.708
Cl 0.311 0.248 0.929
Se 0.649 0.998 0.579
Se 0.105 0.255 0.448
Cl 0.861 0.001 0.043
Zn 0.680 0.742 0.645
Zn 0.581 0.749 0.379
Zn 0.238 0.510 0.771
Sb 0.752 0.500 0.210
Zn 0.837 0.750 0.986
Zn 0.122 0.502 0.518
Se 0.366 0.751 0.162
Cl 0.764 0.510 0.829
Se 0.435 0.500 0.314
S 0.208 0.746 0.706
Cl 0.312 0.751 0.931
S 0.650 0.504 0.579
Se 0.102 0.747 0.447
Cl 0.862 0.498 0.043
Energy 1.89 meV per atom.

O10: a 3.901, b 7.845, c 21.509, α 85.2, β 90.0, γ 90.0
Zn 0.499 0.154 0.643
Zn 0.500 0.221 0.380
Zn 0.999 0.380 0.774
Sb 0.001 0.122 0.214
Zn 0.504 0.082 0.988
Zn 1.000 0.442 0.507
Se 0.501 0.314 0.163
Cl 0.000 0.112 0.828
Se 0.000 0.289 0.316
Se 0.499 0.395 0.708
Cl 0.503 0.344 0.931
Se 0.999 0.177 0.576
S 0.500 0.451 0.446
Cl 0.003 0.070 0.045
Zn 0.499 0.667 0.643
Zn 0.499 0.700 0.380
Zn 1.000 0.882 0.766
Sb 0.001 0.622 0.211
Zn 0.503 0.581 0.987
Zn 1.000 0.942 0.510
Se 0.501 0.817 0.162
Cl 0.000 0.624 0.828
Se 0.999 0.777 0.316
S 0.500 0.896 0.707
Cl 0.503 0.844 0.933
Se 1.000 0.675 0.576
Se 0.500 0.951 0.443
Cl 0.003 0.565 0.045
Energy 2.19 meV per atom.

O12: a 3.908, b 3.927, c 21.440, α 94.7, β 90.0, γ 90.0
Zn 0.504 0.324 0.363
Zn 0.504 0.418 0.620
Zn 0.004 0.763 0.230
Sb 0.004 0.246 0.787
Zn 0.503 0.167 0.012
Zn 0.004 0.880 0.484
Se 0.504 0.633 0.837
Cl 0.004 0.237 0.171
Se 0.004 0.565 0.684
Se 0.504 0.794 0.296
Cl 0.504 0.692 0.068
S 0.004 0.351 0.423
Se 0.504 0.897 0.551
Cl 0.003 0.141 0.955
Energy 2.46 meV per atom.

O13: a 3.904, b 7.845, c 21.589, α 95.6, β 90.0, γ 90.0
Zn 0.501 0.523 0.366
Zn 0.502 0.609 0.620
Zn 0.000 0.237 0.230
Sb 0.001 0.770 0.788
Zn 0.499 0.425 0.012
Zn 0.001 0.312 0.488
Se 0.501 0.600 0.836
Cl 0.000 0.468 0.170
Se 0.002 0.563 0.683
Se 0.500 0.256 0.296
Cl 0.500 0.190 0.067
S 0.001 0.540 0.426
Se 0.501 0.330 0.555
Cl 0.999 0.910 0.954
Zn 0.501 0.018 0.360
Zn 0.502 0.089 0.617
Zn 1.000 0.732 0.229
Sb 0.001 0.269 0.784
Zn 0.499 0.926 0.012
Zn 0.001 0.797 0.493
Se 0.501 0.102 0.835
Cl 0.000 0.970 0.173
Se 0.002 0.053 0.682
Se 0.500 0.748 0.295
Cl 0.500 0.691 0.067
Se 0.001 0.034 0.427
S 0.501 0.822 0.553
Cl 0.999 0.409 0.955
Energy 2.58 meV per atom.

O15: a 3.907, b 3.928, c 21.438, α 94.8, β 90.0, γ 90.0
Zn 0.504 0.324 0.361
Zn 0.503 0.423 0.618
Zn 0.005 0.761 0.227
Sb 0.004 0.244 0.785
Zn 0.503 0.161 0.010
Zn 0.003 0.887 0.496
Se 0.504 0.631 0.835
Cl 0.005 0.235 0.169
Se 0.003 0.566 0.682
Se 0.505 0.793 0.294
Cl 0.504 0.686 0.066
Se 0.004 0.356 0.428
S 0.503 0.906 0.556
Cl 0.003 0.135 0.953
Energy 3.10 meV per atom.

O17: a 3.972, b 7.842, c 21.535, α 100.5, β 94.8, γ 90.0
Zn 0.677 0.571 0.643
Zn 0.575 0.446 0.375
Zn 0.239 0.377 0.773
Sb 0.753 0.105 0.209
Zn 0.840 0.742 0.985
Zn 0.113 0.253 0.510
Se 0.368 0.335 0.162
Cl 0.765 0.406 0.831
Se 0.439 0.158 0.313
Se 0.208 0.605 0.710
Cl 0.314 0.716 0.930
Se 0.646 0.286 0.577
Se 0.098 0.475 0.444
Cl 0.866 0.020 0.044
Zn 0.680 0.076 0.648
Zn 0.574 0.931 0.374
Zn 0.240 0.896 0.772
Sb 0.750 0.607 0.214
Zn 0.835 0.243 0.988
Zn 0.114 0.758 0.512
Se 0.368 0.829 0.163
Cl 0.766 0.925 0.830
S 0.456 0.657 0.314
S 0.208 0.105 0.709
Cl 0.310 0.215 0.933
Se 0.646 0.793 0.579
Se 0.097 0.970 0.442
Cl 0.864 0.523 0.044
Energy 4.62 meV per atom.

O18: a 5.546, b 5.547, c 21.450, α 86.6, β 86.6, γ 89.6
Zn 0.087 0.588 0.360
Zn 0.035 0.552 0.623
Zn 0.619 0.621 0.227
Sb 0.876 0.876 0.783
Zn 0.170 0.670 0.010
Zn 0.548 0.562 0.495
Se 0.934 0.435 0.835
Cl 0.884 0.883 0.169
S 0.728 0.723 0.684
Se 0.855 0.354 0.292
Cl 0.907 0.407 0.066
Se 0.823 0.822 0.428
Se 0.796 0.296 0.559
Cl 0.934 0.933 0.953
Zn 0.592 0.089 0.360
Zn 0.536 0.019 0.624
Zn 0.121 0.119 0.227
Sb 0.379 0.377 0.788
Zn 0.671 0.169 0.010
Zn 0.066 0.051 0.495
Se 0.435 0.932 0.835
Cl 0.384 0.383 0.168
Se 0.220 0.224 0.684
Se 0.355 0.854 0.294
Cl 0.408 0.906 0.066
Se 0.323 0.323 0.427
S 0.297 0.797 0.559
Cl 0.433 0.431 0.953
Energy 4.65 meV per atom.

O19: a 3.912, b 3.953, c 21.387, α 94.9, β 90.0, γ 90.0
Zn 0.504 0.324 0.358
Zn 0.503 0.439 0.628
Zn 0.004 0.760 0.225
Sb 0.004 0.247 0.785
Zn 0.504 0.162 0.009
Zn 0.003 0.887 0.493
Se 0.504 0.630 0.835
Cl 0.004 0.233 0.167
S 0.003 0.543 0.686
Se 0.504 0.792 0.291
Cl 0.504 0.687 0.064
Se 0.004 0.356 0.426
Se 0.503 0.912 0.560
Cl 0.004 0.134 0.952
Energy 7.58 meV per atom.

O20: a 5.541, b 5.543, c 21.483, α 86.7, β 86.7, γ 89.7
Zn 0.084 0.582 0.355
Zn 0.041 0.539 0.625
Zn 0.627 0.612 0.228
Sb 0.869 0.878 0.792
Zn 0.166 0.668 0.011
Zn 0.558 0.561 0.489
Se 0.933 0.432 0.840
Cl 0.882 0.882 0.170
Se 0.718 0.718 0.688
S 0.855 0.355 0.291
Cl 0.904 0.405 0.067
Se 0.826 0.824 0.422
Se 0.802 0.301 0.556
Cl 0.931 0.932 0.954
Zn 0.599 0.097 0.355
Zn 0.542 0.041 0.624
Zn 0.112 0.126 0.228
Sb 0.379 0.368 0.792
Zn 0.666 0.168 0.012
Zn 0.062 0.056 0.489
S 0.440 0.939 0.834
Cl 0.383 0.382 0.170
Se 0.219 0.216 0.688
Se 0.355 0.854 0.291
Cl 0.404 0.905 0.067
Se 0.326 0.324 0.422
Se 0.301 0.800 0.557
Cl 0.431 0.432 0.954
Energy 9.56 meV per atom.

O21: a 3.908, b 3.939, c 21.498, α 94.8, β 90.0, γ 90.0
Zn 0.504 0.322 0.357
Zn 0.503 0.425 0.627
Zn 0.004 0.760 0.224
Sb 0.004 0.261 0.794
Zn 0.503 0.161 0.008
Zn 0.003 0.887 0.491
S 0.504 0.623 0.835
Cl 0.004 0.233 0.166
Se 0.003 0.570 0.690
Se 0.504 0.791 0.290
Cl 0.504 0.686 0.063
Se 0.004 0.354 0.424
Se 0.503 0.903 0.559
Cl 0.004 0.131 0.951
Energy 20.18 meV per atom.

## Every temperature

Canonical Monte Carlo (mchammer), cooling 16 boxes of 12×12×2 cells with 1440 shared sites, for about 214 kept sweeps at each temperature. Energies are from the lowest ordering in DFT, and ± is the standard error over the boxes. Vibrations are left out. The random limit has 6.22 meV per atom (± 0.18 over refits). That ± is of its height over the lowest ordering's fitted energy. The limit has an entropy of 0.1787 k per atom, from which the rest is integrated. Its error grows on cooling, and can take it below zero
| T (K) | Energy (meV/atom) | Heat capacity (k per shared site) | Entropy (k/atom) | Free energy (meV/atom) |
| --- | --- | --- | --- | --- |
| 40000 | 5.92 ± 0.01 | 0.000 ± 0.000 | 0.1787 | −609.95 |
| 16000 | 5.69 ± 0.01 | 0.001 ± 0.000 | 0.1786 | −240.50 |
| 9000 | 5.38 ± 0.01 | 0.002 ± 0.000 | 0.1782 | −132.86 |
| 6000 | 5.04 ± 0.01 | 0.005 ± 0.000 | 0.1777 | −86.84 |
| 4000 | 4.60 ± 0.01 | 0.010 ± 0.000 | 0.1766 | −56.28 |
| 3000 | 4.18 ± 0.00 | 0.017 ± 0.000 | 0.1752 | −41.12 |
| 2400 | 3.82 ± 0.01 | 0.023 ± 0.001 | 0.1736 | −32.09 |
| 2000 | 3.49 ± 0.00 | 0.030 ± 0.001 | 0.1719 | −26.14 |
| 1700 | 3.18 ± 0.00 | 0.035 ± 0.001 | 0.1699 | −21.71 |
| 1450 | 2.89 ± 0.01 | 0.042 ± 0.001 | 0.1678 | −18.08 |
| 1200 | 2.54 ± 0.00 | 0.049 ± 0.001 | 0.1647 | −14.49 |
| 1050 | 2.31 ± 0.00 | 0.047 ± 0.001 | 0.1623 | −12.38 |
| 900 | 2.06 ± 0.00 | 0.056 ± 0.001 | 0.1593 | −10.30 |
| 780 | 1.84 ± 0.00 | 0.060 ± 0.002 | 0.1563 | −8.66 |
| 680 | 1.66 ± 0.00 | 0.058 ± 0.001 | 0.1535 | −7.33 |
| 600 | 1.52 ± 0.00 | 0.059 ± 0.001 | 0.1508 | −6.28 |
| 520 | 1.37 ± 0.00 | 0.060 ± 0.002 | 0.1477 | −5.25 |
| 450 | 1.24 ± 0.00 | 0.060 ± 0.001 | 0.1446 | −4.37 |
| 390 | 1.12 ± 0.00 | 0.061 ± 0.001 | 0.1414 | −3.63 |
| 340 | 1.03 ± 0.00 | 0.057 ± 0.001 | 0.1384 | −3.02 |
| 300 | 0.96 ± 0.00 | 0.060 ± 0.001 | 0.1357 | −2.55 |
| 260 | 0.88 ± 0.00 | 0.057 ± 0.001 | 0.1327 | −2.09 |
| 225 | 0.82 ± 0.00 | 0.055 ± 0.002 | 0.1297 | −1.69 |
| 195 | 0.77 ± 0.00 | 0.055 ± 0.001 | 0.1268 | −1.36 |
| 170 | 0.73 ± 0.00 | 0.056 ± 0.001 | 0.1241 | −1.09 |
| 145 | 0.68 ± 0.00 | 0.063 ± 0.002 | 0.1207 | −0.83 |
| 125 | 0.64 ± 0.00 | 0.075 ± 0.002 | 0.1172 | −0.62 |
| 105 | 0.59 ± 0.00 | 0.083 ± 0.002 | 0.1125 | −0.42 |
| 90 | 0.55 ± 0.00 | 0.098 ± 0.003 | 0.1077 | −0.28 |
| 75 | 0.50 ± 0.00 | 0.124 ± 0.004 | 0.1005 | −0.15 |
| 62 | 0.44 ± 0.00 | 0.183 ± 0.008 | 0.0901 | −0.04 |
| 50 | 0.31 ± 0.00 | 0.471 ± 0.046 | 0.0622 | 0.04 |
| 40 | 0.22 ± 0.00 | 0.181 ± 0.008 | 0.0376 | 0.09 |

Order of S/Se in those boxes. α is the Warren–Cowley parameter of a shell, with its number of neighbours: negative where unlike neighbours are commoner than by chance. The strongest wave's share of the occupations' variance, and the correlation beyond a quarter of the box along each axis (a root mean square), are near 0 without long-range order. Both leave out the order that comes from each element's preference for kinds of site, which the next table has, so they are also 0 in a crystal that is fully ordered in that way
| T (K) | α at 3.73 Å (1.6) | α at 3.93 Å (7.2) | α at 4.16 Å (0.8) | α at 5.52 Å (6.4) | α at 6.17 Å (0.4) | Strongest wave | Far along a | Far along b | Far along c |
| --- | --- | --- | --- | --- | --- | --- | --- | --- | --- |
| 40000 | 0.007 | −0.005 | −0.004 | 0.003 | 0.014 | 0.018 | 0.03 | 0.03 | 0.03 |
| 16000 | 0.019 | −0.013 | −0.003 | 0.009 | 0.023 | 0.018 | 0.03 | 0.03 | 0.03 |
| 9000 | 0.034 | −0.024 | −0.017 | 0.018 | 0.044 | 0.018 | 0.03 | 0.03 | 0.03 |
| 6000 | 0.046 | −0.031 | −0.025 | 0.026 | 0.064 | 0.018 | 0.03 | 0.03 | 0.03 |
| 4000 | 0.072 | −0.042 | −0.024 | 0.042 | 0.084 | 0.018 | 0.03 | 0.03 | 0.03 |
| 3000 | 0.100 | −0.052 | −0.028 | 0.056 | 0.103 | 0.018 | 0.03 | 0.03 | 0.03 |
| 2400 | 0.126 | −0.059 | −0.031 | 0.072 | 0.115 | 0.018 | 0.03 | 0.03 | 0.03 |
| 2000 | 0.145 | −0.068 | −0.037 | 0.089 | 0.129 | 0.018 | 0.03 | 0.03 | 0.03 |
| 1700 | 0.176 | −0.072 | −0.031 | 0.105 | 0.141 | 0.018 | 0.03 | 0.03 | 0.03 |
| 1450 | 0.207 | −0.078 | −0.024 | 0.124 | 0.149 | 0.018 | 0.03 | 0.03 | 0.03 |
| 1200 | 0.242 | −0.082 | −0.016 | 0.147 | 0.149 | 0.018 | 0.03 | 0.03 | 0.03 |
| 1050 | 0.271 | −0.085 | −0.009 | 0.165 | 0.157 | 0.018 | 0.03 | 0.03 | 0.03 |
| 900 | 0.306 | −0.091 | 0.001 | 0.187 | 0.160 | 0.018 | 0.03 | 0.03 | 0.03 |
| 780 | 0.345 | −0.093 | 0.016 | 0.210 | 0.163 | 0.019 | 0.03 | 0.03 | 0.03 |
| 680 | 0.380 | −0.097 | 0.037 | 0.229 | 0.166 | 0.019 | 0.03 | 0.03 | 0.03 |
| 600 | 0.415 | −0.099 | 0.058 | 0.250 | 0.167 | 0.018 | 0.03 | 0.03 | 0.03 |
| 520 | 0.453 | −0.100 | 0.084 | 0.271 | 0.176 | 0.019 | 0.03 | 0.03 | 0.03 |
| 450 | 0.488 | −0.103 | 0.111 | 0.290 | 0.183 | 0.019 | 0.03 | 0.03 | 0.03 |
| 390 | 0.522 | −0.103 | 0.141 | 0.310 | 0.195 | 0.019 | 0.03 | 0.03 | 0.03 |
| 340 | 0.551 | −0.104 | 0.170 | 0.326 | 0.209 | 0.019 | 0.03 | 0.03 | 0.03 |
| 300 | 0.576 | −0.107 | 0.196 | 0.339 | 0.222 | 0.019 | 0.03 | 0.03 | 0.03 |
| 260 | 0.601 | −0.108 | 0.229 | 0.350 | 0.246 | 0.020 | 0.03 | 0.03 | 0.03 |
| 225 | 0.624 | −0.109 | 0.262 | 0.363 | 0.272 | 0.020 | 0.03 | 0.03 | 0.03 |
| 195 | 0.644 | −0.110 | 0.294 | 0.374 | 0.298 | 0.020 | 0.03 | 0.03 | 0.03 |
| 170 | 0.659 | −0.113 | 0.321 | 0.383 | 0.323 | 0.021 | 0.03 | 0.03 | 0.03 |
| 145 | 0.675 | −0.115 | 0.350 | 0.393 | 0.351 | 0.022 | 0.03 | 0.03 | 0.03 |
| 125 | 0.689 | −0.118 | 0.378 | 0.401 | 0.378 | 0.023 | 0.03 | 0.03 | 0.03 |
| 105 | 0.706 | −0.122 | 0.412 | 0.412 | 0.412 | 0.025 | 0.03 | 0.03 | 0.03 |
| 90 | 0.719 | −0.127 | 0.439 | 0.422 | 0.439 | 0.027 | 0.04 | 0.04 | 0.04 |
| 75 | 0.734 | −0.135 | 0.468 | 0.432 | 0.468 | 0.031 | 0.04 | 0.04 | 0.04 |
| 62 | 0.750 | −0.146 | 0.500 | 0.444 | 0.500 | 0.043 | 0.05 | 0.06 | 0.04 |
| 50 | 0.807 | −0.169 | 0.614 | 0.475 | 0.614 | 0.174 | 0.23 | 0.24 | 0.11 |
| 40 | 0.881 | −0.170 | 0.762 | 0.503 | 0.762 | 0.290 | 0.36 | 0.36 | 0.21 |

The three sizes side by side, as 6×6×1 / 6×12×2 / 12×12×2 cells, with about 2667 / 587 / 214 kept sweeps at each temperature. A larger box whose energy stays above a smaller one's may have fallen out of equilibrium, and its entropy is then too high
| T (K) | Energy (meV/atom) | Heat capacity (k per shared site) | Strongest wave of S/Se |
| --- | --- | --- | --- |
| 40000 | 5.94 / 5.92 / 5.92 | 0.00 / 0.00 / 0.00 | 0.11 / 0.03 / 0.02 |
| 16000 | 5.67 / 5.69 / 5.69 | 0.00 / 0.00 / 0.00 | 0.11 / 0.03 / 0.02 |
| 9000 | 5.39 / 5.39 / 5.38 | 0.00 / 0.00 / 0.00 | 0.11 / 0.03 / 0.02 |
| 6000 | 5.02 / 5.05 / 5.04 | 0.01 / 0.01 / 0.01 | 0.11 / 0.03 / 0.02 |
| 4000 | 4.58 / 4.59 / 4.60 | 0.01 / 0.01 / 0.01 | 0.11 / 0.03 / 0.02 |
| 3000 | 4.17 / 4.19 / 4.18 | 0.02 / 0.02 / 0.02 | 0.11 / 0.03 / 0.02 |
| 2400 | 3.80 / 3.82 / 3.82 | 0.02 / 0.02 / 0.02 | 0.11 / 0.03 / 0.02 |
| 2000 | 3.47 / 3.48 / 3.49 | 0.03 / 0.03 / 0.03 | 0.11 / 0.03 / 0.02 |
| 1700 | 3.16 / 3.18 / 3.18 | 0.04 / 0.04 / 0.03 | 0.11 / 0.03 / 0.02 |
| 1450 | 2.87 / 2.89 / 2.89 | 0.04 / 0.04 / 0.04 | 0.11 / 0.03 / 0.02 |
| 1200 | 2.53 / 2.53 / 2.54 | 0.05 / 0.05 / 0.05 | 0.11 / 0.03 / 0.02 |
| 1050 | 2.29 / 2.30 / 2.31 | 0.05 / 0.05 / 0.05 | 0.11 / 0.03 / 0.02 |
| 900 | 2.04 / 2.05 / 2.06 | 0.06 / 0.06 / 0.06 | 0.11 / 0.03 / 0.02 |
| 780 | 1.83 / 1.84 / 1.84 | 0.06 / 0.06 / 0.06 | 0.11 / 0.03 / 0.02 |
| 680 | 1.65 / 1.66 / 1.66 | 0.06 / 0.06 / 0.06 | 0.11 / 0.03 / 0.02 |
| 600 | 1.51 / 1.51 / 1.52 | 0.06 / 0.06 / 0.06 | 0.11 / 0.03 / 0.02 |
| 520 | 1.36 / 1.37 / 1.37 | 0.06 / 0.06 / 0.06 | 0.11 / 0.03 / 0.02 |
| 450 | 1.23 / 1.24 / 1.24 | 0.06 / 0.06 / 0.06 | 0.11 / 0.03 / 0.02 |
| 390 | 1.11 / 1.13 / 1.12 | 0.06 / 0.06 / 0.06 | 0.11 / 0.03 / 0.02 |
| 340 | 1.02 / 1.03 / 1.03 | 0.06 / 0.06 / 0.06 | 0.11 / 0.03 / 0.02 |
| 300 | 0.95 / 0.96 / 0.96 | 0.06 / 0.06 / 0.06 | 0.11 / 0.03 / 0.02 |
| 260 | 0.88 / 0.88 / 0.88 | 0.06 / 0.06 / 0.06 | 0.11 / 0.04 / 0.02 |
| 225 | 0.81 / 0.82 / 0.82 | 0.06 / 0.06 / 0.06 | 0.11 / 0.04 / 0.02 |
| 195 | 0.76 / 0.77 / 0.77 | 0.05 / 0.06 / 0.06 | 0.11 / 0.04 / 0.02 |
| 170 | 0.72 / 0.73 / 0.73 | 0.06 / 0.06 / 0.06 | 0.11 / 0.04 / 0.02 |
| 145 | 0.68 / 0.68 / 0.68 | 0.06 / 0.06 / 0.06 | 0.12 / 0.04 / 0.02 |
| 125 | 0.64 / 0.64 / 0.64 | 0.07 / 0.07 / 0.07 | 0.12 / 0.04 / 0.02 |
| 105 | 0.59 / 0.60 / 0.59 | 0.08 / 0.08 / 0.08 | 0.13 / 0.04 / 0.02 |
| 90 | 0.55 / 0.55 / 0.55 | 0.10 / 0.10 / 0.10 | 0.14 / 0.05 / 0.03 |
| 75 | 0.49 / 0.50 / 0.50 | 0.15 / 0.13 / 0.12 | 0.16 / 0.06 / 0.03 |
| 62 | 0.41 / 0.44 / 0.44 | 0.28 / 0.23 / 0.18 | 0.23 / 0.08 / 0.04 |
| 50 | 0.29 / 0.30 / 0.31 | 0.32 / 0.40 / 0.47 | 0.38 / 0.20 / 0.17 |
| 40 | 0.21 / 0.22 / 0.22 | 0.20 / 0.18 / 0.18 | 0.48 / 0.26 / 0.29 |
